# A shear to the peak of the stress for F1-1: Li20Zr2Ti

Its self-consistent runs, the preliminary ones and those for corrections included. Energies and band edges depend on the cutoff and k-points, and different programs and functionals share no zero
| Program | Functional | Cutoff (eV) | Cell | Å³/atom | k-points | Energy (eV) | Pressure (GPa) | Largest force (eV/Å) |
| --- | --- | --- | --- | --- | --- | --- | --- | --- |
| Our DFT code | r2scan+rvv10 | 500 | Li20Zr2Ti1 | 20.730 | 71 | −14991.21920 | 0.000 | 0.0001 |
| Our DFT code | r2scan+rvv10 | 500 | Li20Zr2Ti1 | 20.788 | 114 | −14991.20926 | 0.000 | 0.0025 |
| Our DFT code | r2scan+rvv10 | 500 | Li20Zr2Ti1 | 20.788 | 98 | −14991.21211 | 0.001 | 0.0002 |
| Our DFT code | r2scan+rvv10 | 500 | Li20Zr2Ti1 | 20.996 | 98 | −14991.20848 | −0.144 | 0.0007 |
| Our DFT code | r2scan+rvv10 | 500 | Li20Zr2Ti1 | 20.996 | 98 | −14991.20104 | −0.194 | 0.0002 |
| Our DFT code | r2scan+rvv10 | 500 | Li20Zr2Ti1 | 20.996 | 98 | −14991.20998 | −0.196 | 0.0003 |
| Our DFT code | r2scan+rvv10 | 500 | Li20Zr2Ti1 | 20.788 | 98 | −14991.21118 | 0.003 | 0.0012 |
| Our DFT code | r2scan+rvv10 | 500 | Li20Zr2Ti1 | 20.788 | 98 | −14991.21099 | 0.000 | 0.0003 |
| Our DFT code | r2scan+rvv10 | 500 | Li20Zr2Ti1 | 20.784 | 98 | −14991.21390 | 0.002 | 0.0003 |
| Our DFT code | r2scan+rvv10 | 500 | Li20Zr2Ti1 | 20.785 | 98 | −14991.21388 | 0.000 | 0.0004 |
| Our DFT code | r2scan+rvv10 | 500 | Li20Zr2Ti1 | 20.775 | 98 | −14991.16146 | 0.009 | 0.0007 |
| Our DFT code | r2scan+rvv10 | 500 | Li20Zr2Ti1 | 20.830 | 98 | −14991.17402 | −0.019 | 0.0016 |
| Our DFT code | r2scan+rvv10 | 500 | Li20Zr2Ti1 | 20.801 | 98 | −14991.17437 | −0.000 | 0.0006 |
| Our DFT code | r2scan+rvv10 | 500 | Li20Zr2Ti1 | 20.821 | 98 | −14991.04255 | 0.003 | 0.0002 |
| Our DFT code | r2scan+rvv10 | 500 | Li20Zr2Ti1 | 20.832 | 98 | −14991.04375 | −0.000 | 0.0001 |
| Our DFT code | r2scan+rvv10 | 500 | Li20Zr2Ti1 | 20.862 | 98 | −14990.82087 | 0.009 | 0.0002 |
| Our DFT code | r2scan+rvv10 | 500 | Li20Zr2Ti1 | 20.883 | 98 | −14990.82300 | −0.000 | 0.0003 |
| Our DFT code | r2scan+rvv10 | 500 | Li20Zr2Ti1 | 20.930 | 98 | −14991.08088 | −0.098 | 0.0004 |
| Our DFT code | r2scan+rvv10 | 500 | Li20Zr2Ti1 | 20.736 | 98 | −14991.09348 | −0.005 | 0.0005 |
| Our DFT code | r2scan+rvv10 | 500 | Li20Zr2Ti1 | 20.708 | 98 | −14991.09167 | 0.003 | 0.0005 |
| Our DFT code | r2scan+rvv10 | 500 | Li20Zr2Ti1 | 20.705 | 98 | −14991.09089 | 0.001 | 0.0001 |
| Our DFT code | r2scan+rvv10 | 500 | Li20Zr2Ti1 | 20.702 | 98 | −14991.09041 | 0.001 | 0.0012 |
| Our DFT code | r2scan+rvv10 | 500 | Li20Zr2Ti1 | 20.858 | 98 | −14990.94394 | −0.003 | 0.0002 |
| Our DFT code | r2scan+rvv10 | 500 | Li20Zr2Ti1 | 20.852 | 98 | −14990.94389 | 0.001 | 0.0015 |
| Our DFT code | r2scan+rvv10 | 500 | Li20Zr2Ti1 | 20.907 | 98 | −14990.68400 | 0.004 | 0.0002 |
| Our DFT code | r2scan+rvv10 | 500 | Li20Zr2Ti1 | 20.931 | 98 | −14990.68942 | −0.000 | 0.0002 |
| Our DFT code | r2scan+rvv10 | 500 | Li20Zr2Ti1 | 20.936 | 98 | −14990.69045 | −0.001 | 0.0020 |
| Our DFT code | r2scan+rvv10 | 500 | Li20Zr2Ti1 | 20.910 | 98 | −14990.75844 | 0.000 | 0.0021 |
| Our DFT code | r2scan+rvv10 | 500 | Li20Zr2Ti1 | 20.962 | 98 | −14990.61836 | 0.002 | 0.0007 |
